# A shear to the peak of the stress for S12: CaTi2V4O15

Its self-consistent runs, the preliminary ones and those for corrections included. Energies and band edges depend on the cutoff and k-points, and different programs and functionals share no zero. A gap that is reported also takes in k-points off these meshes
| Program | Functional | Cutoff (eV) | Cell | Å³/atom | k-points | Energy (eV) | Band edges on its mesh (eV) | Pressure (GPa) | Largest force (eV/Å) |
| --- | --- | --- | --- | --- | --- | --- | --- | --- | --- |
| Our DFT code | r2scan+rvv10 | 500 | Ca1Ti2V4O15 | 14.204 | 13 | −27041.13110 | 3.4442 6.3257 | −0.004 | 0.0072 |
| Our DFT code | r2scan+rvv10 | 500 | Ca1Ti2V4O15 | 14.204 | 40 | −27041.13102 | 3.4512 6.3308 | −0.004 | 0.0072 |
| Our DFT code | r2scan+rvv10 | 500 | Ca1Ti2V4O15 | 14.204 | 15 | −27041.12698 | 3.4387 6.3207 | 0.153 | 0.0017 |
| Our DFT code | r2scan+rvv10 | 500 | Ca1Ti2V4O15 | 14.346 | 15 | −27041.11406 | 3.3452 6.2136 | −0.689 | 0.0016 |
| Our DFT code | r2scan+rvv10 | 500 | Ca1Ti2V4O15 | 14.346 | 15 | −27041.11889 | 3.3358 6.2030 | −0.429 | 0.0008 |
| Our DFT code | r2scan+rvv10 | 500 | Ca1Ti2V4O15 | 14.346 | 15 | −27041.12323 | 3.3374 6.2187 | −0.240 | 0.0015 |
| Our DFT code | r2scan+rvv10 | 500 | Ca1Ti2V4O15 | 14.242 | 15 | −27041.12737 | 3.4120 6.2918 | −0.002 | 0.0012 |
| Our DFT code | r2scan+rvv10 | 500 | Ca1Ti2V4O15 | 14.357 | 15 | −27041.07409 | 3.3140 6.1924 | 0.018 | 0.0010 |
| Our DFT code | r2scan+rvv10 | 500 | Ca1Ti2V4O15 | 14.366 | 15 | −27041.07408 | 3.3069 6.1855 | 0.003 | 0.0019 |
| Our DFT code | r2scan+rvv10 | 500 | Ca1Ti2V4O15 | 14.533 | 15 | −27040.90766 | 3.1707 6.0530 | 0.042 | 0.0006 |
| Our DFT code | r2scan+rvv10 | 500 | Ca1Ti2V4O15 | 14.559 | 15 | −27040.90785 | 3.1525 6.0361 | 0.009 | 0.0004 |
| Our DFT code | r2scan+rvv10 | 500 | Ca1Ti2V4O15 | 14.753 | 15 | −27040.64384 | 3.0042 5.9016 | 0.077 | 0.0022 |
| Our DFT code | r2scan+rvv10 | 500 | Ca1Ti2V4O15 | 14.806 | 15 | −27040.64514 | 2.9692 5.8696 | 0.028 | 0.0016 |
| Our DFT code | r2scan+rvv10 | 500 | Ca1Ti2V4O15 | 14.819 | 15 | −27040.64531 | 2.9612 5.8612 | 0.001 | 0.0009 |
| Our DFT code | r2scan+rvv10 | 500 | Ca1Ti2V4O15 | 15.080 | 15 | −27040.31674 | 2.7843 5.7079 | 0.110 | 0.0046 |
| Our DFT code | r2scan+rvv10 | 500 | Ca1Ti2V4O15 | 15.173 | 15 | −27040.31972 | 2.7290 5.6549 | 0.039 | 0.0095 |
| Our DFT code | r2scan+rvv10 | 500 | Ca1Ti2V4O15 | 15.202 | 15 | −27040.31969 | 2.7117 5.6370 | 0.004 | 0.0088 |
| Our DFT code | r2scan+rvv10 | 500 | Ca1Ti2V4O15 | 15.585 | 15 | −27039.97919 | 2.4914 5.4371 | 0.054 | 0.0073 |
| Our DFT code | r2scan+rvv10 | 500 | Ca1Ti2V4O15 | 15.672 | 15 | −27039.98002 | 2.4435 5.3888 | −0.011 | 0.0078 |
| Our DFT code | r2scan+rvv10 | 500 | Ca1Ti2V4O15 | 15.678 | 15 | −27039.97955 | 2.4406 5.3864 | 0.009 | 0.0130 |
| Our DFT code | r2scan+rvv10 | 500 | Ca1Ti2V4O15 | 16.153 | 15 | −27039.64963 | 2.1998 5.1433 | −0.158 | 0.0045 |
| Our DFT code | r2scan+rvv10 | 500 | Ca1Ti2V4O15 | 16.093 | 15 | −27039.64828 | 2.2287 5.1812 | −0.032 | 0.0033 |
| Our DFT code | r2scan+rvv10 | 500 | Ca1Ti2V4O15 | 16.093 | 15 | −27039.64644 | 2.2276 5.1826 | −0.001 | 0.0031 |
| Our DFT code | r2scan+rvv10 | 500 | Ca1Ti2V4O15 | 15.010 | 15 | −27040.48717 | 2.8332 5.7454 | −0.015 | 0.0051 |
| Our DFT code | r2scan+rvv10 | 500 | Ca1Ti2V4O15 | 14.997 | 15 | −27040.48738 | 2.8413 5.7528 | −0.009 | 0.0053 |
| Our DFT code | r2scan+rvv10 | 500 | Ca1Ti2V4O15 | 15.099 | 15 | −27040.40423 | 2.7760 5.6942 | −0.007 | 0.0101 |
